# A search for the first reaction for F1-1: K3Na7Li8Si6O3F36

Its self-consistent runs, the preliminary ones and those for corrections included. Energies and band edges depend on the cutoff and k-points, and different programs and functionals share no zero
| Program | Functional | Cutoff (eV) | Cell | Å³/atom | k-points | Energy (eV) | Pressure (GPa) | Largest force (eV/Å) |
| --- | --- | --- | --- | --- | --- | --- | --- | --- |
| VASP | r2scan+rvv10 (spin) | 500 | Li1F1 | 8.176 | 20 | −13.27824 |  | 0.0000 |
| VASP | r2scan+rvv10 | 600 | Li1F1 | 7.865 | 16 | −13.28396 | 0.098 | 0.0000 |
| VASP | r2scan+rvv10 | 600 | Li1F1 | 7.865 | 56 | −13.28395 | −0.220 | 0.0000 |
| VASP | r2scan+rvv10 (spin) | 500 | Na1F1 | 12.387 | 16 | −12.08489 |  | 0.0000 |
| VASP | r2scan+rvv10 | 600 | Na1F1 | 11.807 | 10 | −12.09076 | −0.020 | 0.0000 |
| VASP | r2scan+rvv10 | 600 | Na1F1 | 11.807 | 35 | −12.09080 | 0.127 | 0.0000 |
| VASP | r2scan+rvv10 (spin) | 500 | Si3O6 | 12.652 | 13 | −88.07432 |  | 0.0494 |
| VASP | r2scan+rvv10 | 600 | Si3O6 | 12.206 | 7 | −88.09408 | −0.076 | 0.0245 |
| VASP | r2scan+rvv10 | 600 | Si3O6 | 12.206 | 27 | −88.09413 | −0.070 | 0.0245 |
| VASP | r2scan+rvv10 (spin) | 500 | K4Si2F12 | 13.793 | 8 | −145.88964 |  | 0.0927 |
| VASP | r2scan+rvv10 | 600 | K4Si2F12 | 13.277 | 6 | −145.90133 | 0.106 | 0.0074 |
| VASP | r2scan+rvv10 | 600 | K4Si2F12 | 13.277 | 21 | −145.90154 | 0.073 | 0.0069 |
| VASP | r2scan+rvv10 | 600 | C1O2 | 650.000 | 1 | −25.19194 | −0.000 | 0.0065 |
| VASP | r2scan+rvv10 | 600 | C1O2 | 650.000 | 1 | −25.19194 | −0.000 | 0.0066 |
| VASP | r2scan+rvv10 (spin) | 500 | C4O8 | 17.268 | 4 | −101.83379 |  | 0.3835 |
| VASP | r2scan+rvv10 | 600 | C4O8 | 13.412 | 4 | −102.13509 | −0.075 | 0.0238 |
| VASP | r2scan+rvv10 | 600 | C4O8 | 13.446 | 4 | −102.13466 | −0.008 | 0.0006 |
| VASP | r2scan+rvv10 | 600 | C4O8 | 13.446 | 15 | −102.13500 | −0.185 | 0.0004 |
| VASP | r2scan+rvv10 (spin) | 500 | C4O8 | 14.733 | 6 | −102.00402 |  | 0.3249 |
| VASP | r2scan+rvv10 | 600 | C4O8 | 13.441 | 4 | −102.13432 | −0.038 | 0.0099 |
| VASP | r2scan+rvv10 | 600 | C4O8 | 13.441 | 15 | −102.13514 | −0.208 | 0.0097 |
| VASP | r2scan+rvv10 (spin) | 500 | C2O4 | 14.759 | 18 | −50.96311 |  | 0.3321 |
| VASP | r2scan+rvv10 | 600 | C2O4 | 13.429 | 15 | −51.01568 | −0.078 | 0.0307 |
| VASP | r2scan+rvv10 | 600 | C2O4 | 13.429 | 60 | −51.01582 | −0.232 | 0.0301 |
| VASP | r2scan+rvv10 (spin) | 500 | Li4C2O6 | 9.665 | 15 | −95.10647 |  | 0.1235 |
| VASP | r2scan+rvv10 | 600 | Li4C2O6 | 9.506 | 9 | −95.16043 | −0.010 | 0.0059 |
| VASP | r2scan+rvv10 | 600 | Li4C2O6 | 9.506 | 55 | −95.15992 | −0.151 | 0.0057 |
| VASP | r2scan+rvv10 (spin) | 500 | Na2C2O5 | 12.191 | 18 | −70.74842 |  | 0.6386 |
| VASP | r2scan+rvv10 | 600 | Na2C2O5 | 11.401 | 13 | −70.85640 | 0.035 | 0.0213 |
| VASP | r2scan+rvv10 | 600 | Na2C2O5 | 11.401 | 58 | −70.85605 | −0.042 | 0.0220 |
| VASP | r2scan+rvv10 (spin) | 500 | Li6Si3F18 | 9.631 | 10 | −193.22215 |  | 0.0430 |
| VASP | r2scan+rvv10 | 600 | Li6Si3F18 | 9.460 | 6 | −193.21027 | −0.025 | 0.0088 |
| VASP | r2scan+rvv10 | 600 | Li6Si3F18 | 9.460 | 19 | −193.21031 | −0.156 | 0.0083 |
| VASP | r2scan+rvv10 (spin) | 500 | Na4C4O10 | 11.727 | 16 | −141.75478 |  | 0.2446 |
| VASP | r2scan+rvv10 | 600 | Na4C4O10 | 11.391 | 11 | −141.84881 | 0.005 | 0.0208 |
| VASP | r2scan+rvv10 | 600 | Na4C4O10 | 11.391 | 61 | −141.84944 | −0.043 | 0.0217 |
| VASP | r2scan+rvv10 (spin) | 500 | K4Na4Si4F24 | 13.726 | 6 | −270.50140 |  | 0.0888 |
| VASP | r2scan+rvv10 | 600 | K4Na4Si4F24 | 12.989 | 6 | −270.53371 | −0.015 | 0.0204 |
| VASP | r2scan+rvv10 | 600 | K4Na4Si4F24 | 12.989 | 16 | −270.53481 | −0.020 | 0.0191 |
